# The study of a defect in HSE06 for S3: TlPd2Cl5

Its self-consistent runs, the preliminary ones and those for corrections included. Energies and band edges depend on the cutoff and k-points, and different programs and functionals share no zero. A gap that is reported also takes in k-points off these meshes
| Program | Functional | Cutoff (eV) | Cell | Å³/atom | k-points | Energy (eV) | Band edges on its mesh (eV) | Pressure (GPa) | Largest force (eV/Å) |
| --- | --- | --- | --- | --- | --- | --- | --- | --- | --- |
| Our DFT code | r2scan+rvv10 | 500 | Tl2Pd4Cl10 | 23.811 | 18 | −61688.45669 | 5.4531 6.5808 | 0.016 | 0.0285 |
| Our DFT code | r2scan+rvv10 | 500 | Tl2Pd4Cl10 | 23.782 | 18 | −61688.45722 | 5.4642 6.5903 | 0.000 | 0.0004 |
| Our DFT code | r2scan+rvv10 | 500 | Tl2Pd4Cl10 | 23.782 | 61 | −61688.45729 | 5.4513 6.5390 | 0.000 | 0.0005 |
| Our DFT code | r2scan (the frozen core as stored) | 500 | Tl2Pd4Cl10 | 23.782 | 18 | −61708.16487 | 5.4747 6.6103 | 1.039 | 0.0217 |
| Our DFT code | r2scan (the frozen core as stored) | 500 | Tl2Pd4Cl10 | 23.782 | 61 | −61708.16493 | 5.4620 6.5571 | 1.039 | 0.0218 |
| Our DFT code | r2scan (the frozen core as stored) | 500 | Tl2Pd4Cl10 | 23.782 | 61 | −61708.16493 | 5.4620 6.5571 |  |  |
| Our DFT code | hse06 (the frozen core as stored) | 500 | Tl2Pd4Cl10 | 23.782 | 14 | −61609.12583 | 4.7531 7.0567 |  |  |
| Our DFT code | r2scan (the frozen core as stored) | 500 | Tl2Pd4Cl10 | 23.782 | 31 | −61708.16494 | 5.4705 6.5711 | 1.039 | 0.0218 |
| VASP | r2scan | 330 | Tl2Pd4Cl10 | 23.782 | 31 | −271.26412 |  | 0.721 | 0.0371 |
| VASP | r2scan+rvv10 | 330 | Tl2Pd4Cl10 | 23.782 | 31 | −267.20332 |  | −0.241 | 0.0169 |
| Our DFT code | r2scan | 500 | Tl2Pd4Cl10 | 23.782 | 18 | −61708.18905 | 5.4788 6.6156 | 1.063 | 0.0183 |
| Our DFT code | r2scan | 500 | Tl2Pd4Cl10 | 23.782 | 61 | −61708.18911 | 5.4659 6.5623 | 1.063 | 0.0183 |
| Our DFT code | r2scan | 500 | Tl2Pd4Cl10 | 23.782 | 18 | −61708.18905 | 5.4788 6.6155 |  |  |
| Our DFT code | r2scan | 500 | Tl2Pd4Cl10 | 23.782 | 18 | −61708.18905 | 5.4788 6.6156 |  |  |
| Our DFT code | r2scan | 500 | Tl2Pd4Cl10 | 23.782 | 37 | −61708.18909 | 5.4749 6.6079 |  |  |

Its other runs
| Program | Run | Functional | Cutoff or basis | Atoms | k-mesh | Charge | Energy (eV) | Levels round the gap (eV) |
| --- | --- | --- | --- | --- | --- | --- | --- | --- |
| VASP | supercell | pbesol | 300 eV | 48 | one point |  | −176.51972 | 2.409 2.461 3.490 3.675 |
| VASP | supercell | pbesol | 300 eV | 47 | one point | -1 | −169.52850 | 2.178 2.242 3.262 3.444 |
| VASP | supercell | pbesol | 300 eV | 47 | one point | +1 | −173.88759 | 1.973 2.042 2.143 3.191 |
| VASP | supercell | pbesol | 300 eV | 47 | one point | +1 | −173.88971 | 1.975 2.040 2.140 3.191 |
| VASP | supercell | pbesol | 300 eV | 47 | one point |  | −171.75206 | 2.046 2.128 3.218 3.387; 2.057 2.132 2.211 3.239 |
| VASP | supercell | pbesol | 300 eV | 47 | one point |  | −171.75209 | 2.049 2.130 3.215 3.383; 2.059 2.136 2.215 3.237 |
| VASP | supercell | r2scan+rvv10 | 330 eV | 48 | one point |  | −801.62147 | 2.499 2.539 3.739 3.913 |
| VASP | supercell | r2scan+rvv10 | 330 eV | 47 | one point | -1 | −743.85875 | 2.199 2.255 3.445 3.621 |
| VASP | supercell distorted for a carrier | pbesol | 300 eV | 47 | one point | -1 | −169.23134 | 2.206 2.745 3.282 3.442 |
| VASP | supercell distorted for a carrier | pbesol | 300 eV | 47 | one point | -1 | −169.18112 | 2.159 2.796 3.271 3.448 |
| VASP | supercell distorted for a carrier | pbesol | 300 eV | 47 | one point | -1 | −169.22146 | 2.171 2.752 3.276 3.452 |
| VASP | supercell distorted for a carrier | pbesol | 300 eV | 47 | one point | -1 | −169.21572 | 2.166 2.766 3.275 3.453 |
| VASP | supercell distorted for a carrier | pbesol | 300 eV | 47 | one point | -1 | −169.16929 | 2.164 2.807 3.275 3.451 |
| VASP | supercell distorted for a carrier | r2scan+rvv10 | 330 eV | 47 | one point | -1 | −743.49895 | 2.220 2.791 3.465 3.615 |
| VASP | supercell distorted for a carrier | r2scan+rvv10 | 330 eV | 47 | one point | -1 | −743.51604 | 2.179 2.818 3.454 3.624 |
| VASP | supercell | pbesol | 300 eV | 47 | one point | -1 | −169.52907 | 2.181 2.243 3.262 3.443 |
| VASP | supercell | pbesol | 300 eV | 47 | one point | -1 | −169.52813 | 2.180 2.249 3.260 3.443 |
| VASP | supercell | hse06 | 330 eV | 47 | one point | -1 | −195.16935 | 1.385 1.479 3.905 4.094 |
| VASP | supercell | hse06 | 330 eV | 48 | one point |  | −202.25339 | 1.683 1.760 4.207 4.394 |
| VASP | supercell | hse06 | 330 eV | 47 | one point |  | −197.05823 | 1.381 1.484 3.255 3.964; 1.383 1.482 2.315 3.496 |
